# The study of a defect for S9: Ra2HoIn2I13

Its self-consistent runs, the preliminary ones and those for corrections included. Energies and band edges depend on the cutoff and k-points, and different programs and functionals share no zero. A gap that is reported also takes in k-points off these meshes
| Program | Functional | Cutoff (eV) | Cell | Å³/atom | k-points | Energy (eV) | Band edges on its mesh (eV) | Pressure (GPa) | Largest force (eV/Å) |
| --- | --- | --- | --- | --- | --- | --- | --- | --- | --- |
| VASP | r2scan (4f in the core) | 600 | Ra4Ho2In4I26 | 47.094 | 6 | −1099.74433 |  | 0.473 | 0.0382 |
| VASP | r2scan (4f in the core) | 600 | Ra4Ho2In4I26 | 47.094 | 20 | −1099.74622 |  | 0.474 | 0.0387 |
| VASP | r2scan (4f in the core) | 600 | Ra4Ho2In4I26 | 47.094 | 20 | −1099.74620 |  | 0.467 | 0.0368 |
| Our DFT code | hse06 (4f in the core) | 500 | Ra4Ho2In4I26 | 47.094 | 3 | −246858.54318 | 3.5961 6.7654 |  |  |
| VASP | r2scan (4f in the core) | 600 | Ra4Ho2In4I26 | 47.094 | 10 | −1099.74629 |  | 0.476 | 0.0389 |
| VASP | r2scan (4f in the core) | 330 | Ra4Ho2In4I26 | 47.094 | 10 | −1099.56411 |  | 0.398 | 0.0349 |
| VASP | r2scan+rvv10 (4f in the core) | 330 | Ra4Ho2In4I26 | 47.094 | 10 | −1089.37198 |  | −0.110 | 0.0299 |
| VASP | hse06 (4f in the core) | 330 | Ra4Ho2In4I26 | 47.094 | 1 | −125.70586 |  |  |  |
| Our DFT code | hse06 (4f in the core) | 500 | Ra4Ho2In4I26 | 47.094 | 1 | −246858.34490 | 3.5891 6.7729 |  |  |
| Our DFT code | pbesol (4f in the core) | 500 | Ra4Ho2In4I26 | 47.094 | 6 | −292304.16907 | 3.9882 6.0846 | −0.434 | 0.1919 |
| Our DFT code | pbesol (4f in the core) | 500 | Ra4Ho2In4I26 | 47.094 | 20 | −292304.17223 | 3.9880 6.0846 | −0.435 | 0.1914 |
| Our DFT code | pbesol (4f in the core) | 500 | Ra4Ho2In4I26 | 47.094 | 20 | −292304.17223 | 3.9880 6.0846 |  |  |
| Our DFT code | pbesol (4f in the core) | 500 | Ra4Ho2In4I26 | 47.094 | 7 | −292304.17162 | 3.9676 6.0846 |  |  |
| VASP | r2scan+rvv10 (4f in the core) | 330 | Ho2 | 31.444 | 95 | −65.25946 |  | −0.536 | 0.0000 |
| VASP | r2scan+rvv10 | 330 | In1 | 26.256 | 183 | −22.21463 |  | −1.418 | 0.0000 |
| VASP | r2scan+rvv10 | 330 | Ra1 | 72.799 | 35 | −64.06024 |  | −0.416 | 0.0000 |
| VASP | r2scan+rvv10 | 330 | Zn2 | 14.347 | 150 | −17.12665 |  | −1.318 | 0.0000 |
| VASP | r2scan+rvv10 (spin, 4f in the core) | 500 | Ho2I6 | 47.050 | 4 | −224.04359 |  |  | 0.0555 |
| VASP | r2scan+rvv10 (4f in the core) | 600 | Ho2I6 | 41.946 | 4 | −224.14514 |  | 0.015 | 0.0027 |
| VASP | r2scan+rvv10 (4f in the core) | 600 | Ho2I6 | 41.854 | 4 | −224.18281 |  | 0.009 | 0.0029 |
| VASP | r2scan+rvv10 (4f in the core) | 600 | Ho2I6 | 41.854 | 14 | −224.18326 |  | 0.004 | 0.0034 |
| VASP | r2scan+rvv10 (spin) | 500 | In2I6 | 41.817 | 10 | −195.37711 |  |  | 0.0607 |
| VASP | r2scan+rvv10 | 600 | In2I6 | 39.793 | 6 | −195.40604 |  | 0.001 | 0.0163 |
| VASP | r2scan+rvv10 | 600 | In2I6 | 39.793 | 24 | −195.42696 |  | −0.045 | 0.0297 |
| VASP | r2scan+rvv10 (spin) | 500 | Ra4I8 | 45.977 | 6 | −475.64024 |  |  | 0.1343 |
| VASP | r2scan+rvv10 | 600 | Ra4I8 | 44.560 | 5 | −475.71746 |  | 0.016 | 0.0119 |
| VASP | r2scan+rvv10 | 600 | Ra4I8 | 44.560 | 16 | −475.74414 |  | −0.025 | 0.0195 |
| VASP | r2scan+rvv10 (spin) | 500 | Ra1I8In2 | 57.382 | 4 | −313.45057 |  |  | 0.1263 |
| VASP | r2scan+rvv10 | 600 | Ra1I8In2 | 47.388 | 4 | −313.82586 |  | 0.010 | 0.0277 |
| VASP | r2scan+rvv10 | 600 | Ra1I8In2 | 47.654 | 4 | −313.80471 |  | −0.018 | 0.0197 |
| VASP | r2scan+rvv10 | 600 | Ra1I8In2 | 47.654 | 16 | −313.83330 |  | −0.040 | 0.0415 |
| VASP | r2scan+rvv10 (spin) | 500 | Zn16I32 | 40.875 | 3 | −946.56996 |  |  | 0.0246 |
| VASP | r2scan+rvv10 | 600 | Zn16I32 | 36.949 | 3 | −947.02747 |  | 0.030 | 0.0010 |
| VASP | r2scan+rvv10 | 600 | Zn16I32 | 36.949 | 5 | −947.13632 |  | −0.006 | 0.0099 |
| VASP | r2scan+rvv10 (spin) | 500 | Ra3I6 | 46.017 | 6 | −356.74978 |  |  | 0.0623 |
| VASP | r2scan+rvv10 | 600 | Ra3I6 | 44.368 | 4 | −356.79517 |  | −0.018 | 0.0072 |
| VASP | r2scan+rvv10 | 600 | Ra3I6 | 44.368 | 16 | −356.80045 |  | −0.037 | 0.0062 |
| VASP | r2scan+rvv10 (spin) | 500 | Ra2I8 | 46.430 | 7 | −334.83376 |  |  | 0.2042 |
| VASP | r2scan+rvv10 | 600 | Ra2I8 | 43.852 | 7 | −334.99578 |  | 0.035 | 0.0143 |
| VASP | r2scan+rvv10 | 600 | Ra2I8 | 43.852 | 26 | −334.99623 |  | 0.024 | 0.0145 |
| VASP | r2scan+rvv10 (spin) | 500 | Ra4Zn4I16 | 44.042 | 5 | −712.18081 |  |  | 0.0645 |
| VASP | r2scan+rvv10 | 600 | Ra4Zn4I16 | 42.366 | 3 | −712.26659 |  | −0.012 | 0.0046 |
| VASP | r2scan+rvv10 | 600 | Ra4Zn4I16 | 42.366 | 10 | −712.32206 |  | −0.046 | 0.0176 |
| VASP | r2scan+rvv10 (spin) | 500 | Ra4Zn4I16 | 44.024 | 4 | −711.81282 |  |  | 0.0279 |
| VASP | r2scan+rvv10 | 600 | Ra4Zn4I16 | 42.757 | 3 | −711.85223 |  | −0.008 | 0.0153 |
| VASP | r2scan+rvv10 | 600 | Ra4Zn4I16 | 42.757 | 10 | −711.88925 |  | −0.045 | 0.0190 |

Its other runs
| Program | Run | Functional | Cutoff or basis | Atoms | k-mesh | Charge | Energy (eV) | Levels round the gap (eV) |
| --- | --- | --- | --- | --- | --- | --- | --- | --- |
| VASP | supercell | pbesol | 300 eV | 72 | one point |  | −225.63561 | 1.051 1.061 3.321 3.329 |
| VASP | supercell | pbesol | 300 eV | 72 | one point | -1 | −221.81127 | 1.530 1.612 3.213 3.263 |
| VASP | supercell | pbesol | 300 eV | 72 | one point | -1 | −222.08577 | 1.093 1.168 3.215 3.252 |
| VASP | supercell | pbesol | 300 eV | 72 | one point | -1 | −222.08228 | 1.116 1.190 3.206 3.254 |
| VASP | supercell | pbesol | 300 eV | 72 | one point | +1 | −224.97862 | 1.143 1.166 2.255 3.244 |
| VASP | supercell | pbesol | 300 eV | 72 | one point | +1 | −224.71076 | 1.040 1.056 2.219 3.240 |
| VASP | supercell | pbesol | 300 eV | 72 | one point | +1 | −224.37346 | 1.092 1.147 2.076 3.017 |
| VASP | supercell | pbesol | 300 eV | 72 | one point | -1 | −222.09579 | 1.097 1.181 3.209 3.256 |
| VASP | supercell | pbesol | 300 eV | 72 | one point |  | −223.17907 | 0.958 0.969 3.257 3.302; 0.991 1.003 1.029 3.259 |
| VASP | supercell | pbesol | 300 eV | 72 | one point |  | −223.16235 | 1.008 1.043 3.271 3.310; 1.011 1.049 1.269 3.272 |
| VASP | supercell | pbesol | 300 eV | 72 | one point |  | −223.17932 | 0.960 0.974 3.256 3.304; 0.995 1.010 1.032 3.258 |
| VASP | supercell | r2scan+rvv10 | 330 eV | 72 | one point |  | −2178.75233 | 1.047 1.049 3.722 3.726 |
| VASP | supercell | r2scan+rvv10 | 330 eV | 72 | one point | -1 | −2162.74823 | 1.066 1.158 3.593 3.632 |
| VASP | supercell | r2scan+rvv10 | 330 eV | 72 | one point | +1 | −2165.09018 | 1.010 1.025 2.234 3.572 |
| VASP | supercell | r2scan+rvv10 | 330 eV | 72 | one point |  | −2163.80410 | 0.917 0.941 3.632 3.682; 0.975 0.993 1.016 3.635 |
| VASP | supercell distorted for a carrier | pbesol | 300 eV | 72 | one point | -1 | −221.46231 | 1.353 2.215 3.156 3.221 |
| VASP | supercell distorted for a carrier | pbesol | 300 eV | 72 | one point | -1 | −221.23341 | 1.454 2.453 3.147 3.227 |
| VASP | supercell distorted for a carrier | pbesol | 300 eV | 72 | one point | -1 | −221.45913 | 1.375 2.212 3.156 3.221 |
| VASP | supercell distorted for a carrier | pbesol | 300 eV | 72 | one point | -1 | −221.34262 | 1.436 2.323 3.186 3.237 |
| VASP | supercell distorted for a carrier | pbesol | 300 eV | 72 | one point | -1 | −221.30281 | 1.420 2.378 3.143 3.218 |
| VASP | supercell distorted for a carrier | r2scan+rvv10 | 330 eV | 72 | one point | -1 | −2162.11606 | 1.357 2.132 3.536 3.583 |
| VASP | supercell | pbesol | 300 eV | 72 | one point | -1 | −222.09258 | 1.095 1.204 3.212 3.252 |
| VASP | supercell | pbesol | 300 eV | 72 | one point |  | −225.62967 | 1.050 1.062 3.325 3.333 |
